# Excerpts of the magnetic runs: MnSn4HN3 (part 3 of 3)

These runs are our DFT code's, and start from VASP's structure. Unless another functional is named they are based on r²SCAN, with a Hubbard U where the polymorph has one.

The nominal charges in MnSn4HN3 are Mn +2, Sn +2, H -1 and N -3.

Peaks in that Monte Carlo, polymorph F3
spins  peak of m's variance (K)  maximum of smoothed C (K)  its height (k_B a spin)
288    7.81                      13.7                       1.15
1152   8.51                      16.9                       1.26
4320   6.67                      14.7                       1.10
peak of m's variance for 8 sets of couplings drawn from the fit's errors, each cooled through half as many temperatures, 288 spins (K): 9.75, 15.34, 9.96, 9.26, 18.93, 8.68, 9.36, 7.43
their standard deviation (K): 3.93
m at the lowest temperature (2 K), from the smallest cell to the largest: 0.754, 0.641, 0.405
the largest cell's strongest wavevector at the 5 temperatures below the peak: 0.167 0.7 0.167 at 5
its highest m there: 0.419, too low to establish an order with one wavevector

The lowest order after its own relaxation in r²SCAN+U+D4, polymorph F3. A supercell has its own k-mesh, so this energy doesn't compare with the primitive cell's
state         atoms  volume (Å³ an atom)  space group  E (eV)         gap (eV)  moments (μB)
lowest order  108    18.311               P1           -350746.82665  0.0       Mn |m| 4.05 to 4.22



Our DFT code, the lowest of the runs with spin–orbit coupling, polymorph F3. Fully relativistic potentials give this energy a zero of its own.
Magnetization: |M| = 0.0000 μB,  M = (+0.0000, +0.0000, -0.0000) μB
E sigma→0 (E₀):  -350231.111886 eV
--- Hubbard shell moments (per corrected site; Tr N in electrons; μ in μ_B) ---
  shell 0 (Mn): Tr N=5.2049  μ_S=(-0.0001, -0.0000, +4.6758)  μ_L=(+0.0000, -0.0001, +0.0001)  μ=(-0.0001, -0.0001, +4.6760)
  shell 1 (Mn): Tr N=5.1788  μ_S=(+0.0000, +0.0000, +4.7306)  μ_L=(+0.0001, +0.0000, +0.0007)  μ=(+0.0002, +0.0000, +4.7312)
  shell 2 (Mn): Tr N=5.2129  μ_S=(-0.0001, -0.0002, -4.6622)  μ_L=(+0.0003, +0.0001, -0.0005)  μ=(+0.0002, -0.0000, -4.6627)
  shell 3 (Mn): Tr N=5.1567  μ_S=(+0.0000, +0.0000, -4.7769)  μ_L=(+0.0001, -0.0002, -0.0006)  μ=(+0.0001, -0.0001, -4.7775)
  shell 4 (Mn): Tr N=5.2014  μ_S=(-0.0001, -0.0001, +4.6816)  μ_L=(+0.0001, -0.0002, +0.0000)  μ=(+0.0001, -0.0003, +4.6816)
  (the other shells' lines are left out)

On the structure relaxed in HSE06+D4, polymorph F3 (108 atoms, P1, 17.277 Å³ an atom). The gaps are between the points of a coarse k-mesh, and so are upper limits
method and order          E (eV)         gap (eV)  net moment (μB)  moments (μB)
HSE06+D4, lowest order    -350171.54371  0.0       0.0              Mn |m| 3.78 to 4.06
HSE06+D4, parallel spins  -350170.17615  0.0       58.5             Mn |m| 3.85 to 4.06

The lowest order's own cell after that relaxation, and its moments over 0.3 μB, polymorph F3
a =   6.7989  -0.0297   0.0414  (Å; length 6.799)
b =  -1.7914   8.4214  -0.1420  (Å; length 8.611)
c =   1.5093   2.2620  32.5919  (Å; length 32.705)
element  fractional position   moment (μB)
Mn       0.2154 0.0418 0.2510  +3.85
Mn       0.7965 0.4660 0.3427  +3.95
Mn       0.6897 0.0298 0.2516  -3.78
Mn       0.2432 0.9412 0.0155  -4.06
Mn       0.3833 0.7226 0.2510  +3.84
Mn       0.2944 0.4684 0.3384  -3.88
Mn       0.7154 0.5418 0.7510  -3.85
Mn       0.2965 0.9660 0.8427  -3.95
Mn       0.1897 0.5298 0.7516  +3.78
Mn       0.7432 0.4412 0.5155  +4.06
Mn       0.8833 0.2226 0.7510  -3.84
Mn       0.7944 0.9684 0.8384  +3.88

Starting structure, polymorph S1680, from a relaxation in r²SCAN+rVV10 that didn't meet its tolerances
atoms  volume (Å³ an atom)
36     19.704

Our DFT code, linear response in r²SCAN+U, polymorph S1680, in a first state, with U in = Mn 4.0 eV, cell repeated 2×1×1
Crystal: 72 atoms, lattice volume = 1418.714 Å³
Mn (atom 16 and its equivalents): n₀ = 5.2304, χ₀ = -0.1631 eV⁻¹, χ = -0.0836 eV⁻¹, U = 5.770 eV
Mn (atom 17 and its equivalents): n₀ = 5.2277, χ₀ = -0.1635 eV⁻¹, χ = -0.0839 eV⁻¹, U = 5.746 eV
Mn (atom 18 and its equivalents): n₀ = 5.2294, χ₀ = -0.1629 eV⁻¹, χ = -0.0835 eV⁻¹, U = 5.784 eV
Mn (atom 19 and its equivalents): n₀ = 5.2300, χ₀ = -0.1665 eV⁻¹, χ = -0.0849 eV⁻¹, U = 5.727 eV

Our DFT code, linear response in r²SCAN+U, polymorph S1680, in the lowest state of the search below, with U in = Mn 5.76 eV, cell repeated 2×1×1
Crystal: 72 atoms, lattice volume = 1418.714 Å³
Mn (atom 16 and its equivalents): n₀ = 5.1994, χ₀ = -0.1095 eV⁻¹, χ = -0.0685 eV⁻¹, U = 5.454 eV
Mn (atom 17 and its equivalents): n₀ = 5.1972, χ₀ = -0.1098 eV⁻¹, χ = -0.0683 eV⁻¹, U = 5.537 eV
Mn (atom 18 and its equivalents): n₀ = 5.1987, χ₀ = -0.1094 eV⁻¹, χ = -0.0684 eV⁻¹, U = 5.463 eV
Mn (atom 19 and its equivalents): n₀ = 5.1989, χ₀ = -0.1119 eV⁻¹, χ = -0.0690 eV⁻¹, U = 5.550 eV



Occupation-matrix control in r²SCAN+U, polymorph S1680, Mn with 5 electrons: 5 of 5 starts converged (the shell has 1 high-spin filling), and the lowest 5 are listed
start                        above lowest (eV an ion)  gap (eV)  moments (μB)
↑ z2 xz yz x2-y2 xy, ↓ none  0.0000                    0.00      N |m| 0.00 to 0.19 Mn |m| 3.87 to 3.88
↑ z2 xz yz x2-y2, ↓ x2-y2    0.0000                    0.00      N |m| 0.00 to 0.19 Mn |m| 3.87 to 3.88
↑ z2 xz yz x2-y2, ↓ z2       0.0000                    0.00      N |m| 0.00 to 0.19 Mn |m| 3.87 to 3.88
↑ z2 yz x2-y2, ↓ z2 x2-y2    2.2108                    0.00      Mn |m| 0.96 to 0.97
↑ z2 xz x2-y2, ↓ z2 x2-y2    2.2239                    0.00      Mn |m| 0.92 to 0.93

Our DFT code, U-ramping in r²SCAN+U, polymorph S1680 (some columns)
ramp step   1: up U = 0.0000 eV  F+E_penalty+E_count = -116913.69124029 eV  (n_scf = 33, accepted)
ramp step   2: up U = 0.2500 eV  F+E_penalty+E_count = -116913.24477414 eV  (n_scf = 15, accepted)
ramp step   3: up U = 0.5000 eV  F+E_penalty+E_count = -116912.81455740 eV  (n_scf = 14, accepted)
ramp step   4: up U = 1.0000 eV  F+E_penalty+E_count = -116911.99813336 eV  (n_scf = 27, accepted)
ramp step   5: up U = 1.5000 eV  F+E_penalty+E_count = -116911.24369548 eV  (n_scf = 16, accepted)
ramp step   6: up U = 2.2500 eV  F+E_penalty+E_count = -116910.19504475 eV  (n_scf = 14, accepted)
ramp step   7: up U = 3.0000 eV  F+E_penalty+E_count = -116909.23204631 eV  (n_scf = 15, accepted)
ramp step   8: up U = 3.7500 eV  F+E_penalty+E_count = -116908.35689114 eV  (n_scf = 21, accepted)
ramp step   9: up U = 4.5000 eV  F+E_penalty+E_count = -116907.56549421 eV  (n_scf = 17, accepted)
ramp step  10: up U = 5.2500 eV  F+E_penalty+E_count = -116906.84312680 eV  (n_scf = 14, accepted)
ramp step  11: up U = 5.7600 eV  F+E_penalty+E_count = -116906.38396809 eV  (n_scf = 13, accepted)

The routes to the ground state at that U, polymorph S1680. Each is named for its start, which the run is free to leave. The fillings tried have the nominal charge's count of electrons, or one within an electron of it. Where none of them beat the state that the search began with, an element's lowest filling is that state's
route                          E (eV)         gap (eV)  moments (μB)
lowest of all                  -116906.38102  0.0       N |m| 0.00 to 0.19 Mn +3.88,+3.87,+3.88,+3.87
each element's lowest filling  -116906.38102  0.0       N |m| 0.00 to 0.19 Mn +3.88,+3.87,+3.88,+3.87
Our code's search              -116906.381    0.0       N |m| 0.00 to 0.19 Mn +3.88,+3.87,+3.88,+3.87
U-ramping                      -116906.38101  0.0       N |m| 0.00 to 0.19 Mn +3.88,+3.87,+3.88,+3.87

The state that goes on, after relaxation of the cell and atoms in r²SCAN+U+D4, polymorph S1680
state      atoms  volume (Å³ an atom)  space group  E (eV)         gap (eV)  moments (μB)
filling 1  36     21.297               P1           -116910.99083  0.0       N |m| 0.00 to 0.21 Mn +4.07,+4.05,+4.01,+4.02

The primitive cell to which the supercells and wavevectors below refer, and its spins, polymorph S1680
a =   3.5139   0.0003   0.0002  (Å; length 3.514)
b =   0.0005  11.3748   0.4080  (Å; length 11.382)
c =  -0.0108   0.4638  19.1984  (Å; length 19.204)
element  fractional position   moment (μB)
Mn       0.6017 0.2591 0.4977  +4.07
Mn       0.1016 0.0079 0.4954  +4.05
Mn       0.6017 0.7562 0.4944  +4.01
Mn       0.1016 0.5073 0.4968  +4.02

Collinear spin orders in r²SCAN+U, polymorph S1680: the lowest 14 of 35, each against parallel spins in its own supercell (rows of the matrix on the primitive cell)
supercell    spins     above parallel (meV a primitive cell)  gap (eV)
100/011/002  uuuudddd  15.555                                 0.00
100/011/002  uuuuuddd  24.773                                 0.00
100/011/002  uuuuuuud  28.069                                 0.00
100/010/002  uuuuuuud  30.326                                 0.00
101/011/002  uuuuudud  38.856                                 0.00
101/010/002  uuududuu  41.769                                 0.00
100/011/002  uuududdd  48.769                                 0.00
100/010/002  uuuuudud  53.570                                 0.00
100/011/002  uuuuddud  53.752                                 0.00
100/011/002  uuuddddu  57.662                                 0.00
100/010/001  uuud      60.654                                 0.00
101/011/002  uuududud  74.907                                 0.00
100/011/002  uuududud  78.119                                 0.00
101/010/002  uuuuudud  78.639                                 0.00

The order that is called the lowest from here on, polymorph S1680
uuuu in 100/010/001

Heisenberg fit, E = −Σ J s·s′ over pairs of unit spins within 13.5 Å, polymorph S1680: 35 orders, rms energy 98.470 meV, rms miss of an order that is left out 23.636 meV
pair   distance (Å)  pairs a cell  J (meV)         error (meV)
Mn–Mn  3.33–3.36     8             5.128           3.857
Mn–Mn  3.51–3.51     4             9.161           1.451
Mn–Mn  5.65–5.73     4             -0.579          1.788
Mn–Mn  5.98–6.00     8             not determined
Mn–Mn  6.66–6.72     8             3.527           0.859
Mn–Mn  7.03–7.03     4             not determined
Mn–Mn  8.70–8.74     8             not determined
Mn–Mn  9.02–9.07     8             not determined
Mn–Mn  9.23–9.24     8             not determined
Mn–Mn  10.01–10.05   8             not determined
Mn–Mn  10.54–10.54   4             not determined
Mn–Mn  11.38–11.38   4             not determined
Mn–Mn  11.91–12.00   16            not determined
Mn–Mn  12.23–12.27   8             not determined
Mn–Mn  12.62–12.63   8             not determined
Mn–Mn  13.38–13.38   8             not determined

Our DFT code, HSE06, polymorph S1680, the lowest order, run in supercell 100/011/002
Crystal: 72 atoms, lattice volume = 1533.393 Å³
Magnetization: 37.3333 μB (366.6667 up, 329.3333 down)
Absolute magnetization: 39.6766 μB (∫|ρ↑−ρ↓|, with the PAW one-centre terms)
E sigma→0 (E₀):  -233424.573788 eV

Our DFT code, HSE06, polymorph S1680, a rival (uuuudddd in 100/011/002), run in supercell 100/011/002
Crystal: 72 atoms, lattice volume = 1533.393 Å³
Magnetization: -0.0002 μB (347.9999 up, 348.0001 down)
Absolute magnetization: 39.1312 μB (∫|ρ↑−ρ↓|, with the PAW one-centre terms)
E sigma→0 (E₀):  -233424.862318 eV


Classical Monte Carlo on the fitted couplings, without anisotropy, polymorph S1680. Those that aren't determined keep the damped fit's own values. The order parameter m is the root of the spins' share in their strongest wavevector, and the other columns are the largest cell's. χ is from the net moment's mean square with nothing subtracted, so in a cell with a net moment it grows with the cell
T (K)  m, 384 spins  m, 1728 spins  m, 3328 spins  C (k_B a spin)  χ (μB/T a spin)  net moment / saturation  wavevector
15.2   0.890         0.767          0.660          1.18            179              0.472                    0 0 0.25
20     0.775         0.822          0.770          1.04            133              0.461                    0 0 0.25
25     0.743         0.709          0.882          1.21            11.9             0.149                    0 0 0.25
33.2   0.762         0.654          0.613          1.18            103              0.527                    0 0 0.25
44     0.731         0.671          0.622          1.11            77.7             0.518                    0 0 0.25
54.4   0.725         0.670          0.602          1.05            28               0.342                    0 0 0.25
72.2   0.727         0.628          0.570          1.21            22.1             0.352                    0 0 0.25
89.3   0.668         0.575          0.497          1.29            10.1             0.252                    0 0 0.5
118    0.530         0.433          0.395          1.67            3.32             0.172                    0 0 0.5
150    0.316         0.199          0.151          1.21            0.621            0.082                    0 0 0.25
194    0.232         0.127          0.097          0.65            0.118            0.040                    0 0 0.25
258    0.209         0.109          0.082          0.18            0.0394           0.026                    0 0.25 0

Peaks in that Monte Carlo, polymorph S1680
spins  peak of m's variance (K)  maximum of smoothed C (K)  its height (k_B a spin)
384    13.27                     127                        1.77
1728   41.15                     127                        1.79
3328   49.62                     110                        1.74
peak of m's variance for 8 sets of couplings drawn from the fit's errors, each cooled through half as many temperatures, 384 spins (K): 17.59, 20.91, 26.51, 21.88, 11.1, 20.47, 22.64, 22.6
their standard deviation (K): 4.54
m at the lowest temperature (2 K), from the smallest cell to the largest: 0.864, 0.657, 0.871
the largest cell's strongest wavevector at the 39 temperatures below the peak: 0 0 0.25 at 34; 0 0 0 at 4; 0 0 0.5 at 1
its highest m there: 0.887
m stays large well above the peak of its variance, so that peak may lie below the temperature at which the order is lost

The lowest order after its own relaxation in r²SCAN+U+D4, polymorph S1680
state         atoms  volume (Å³ an atom)  space group  E (eV)         gap (eV)  moments (μB)
lowest order  36     21.297               P1           -116910.99083  0.0       N |m| 0.00 to 0.21 Mn +4.07,+4.05,+4.01,+4.02


Our DFT code, the lowest of the runs with spin–orbit coupling, polymorph S1680. Fully relativistic potentials give this energy a zero of its own.
Magnetization: |M| = 18.7528 μB,  M = (+2.3094, +4.2319, -18.1225) μB
E sigma→0 (E₀):  -116739.638482 eV
--- Hubbard shell moments (per corrected site; Tr N in electrons; μ in μ_B) ---
  shell 0 (Mn): Tr N=5.1670  μ_S=(+0.5752, +1.0595, -4.5143)  μ_L=(-0.0000, +0.0000, +0.0003)  μ=(+0.5752, +1.0595, -4.5140)
  shell 1 (Mn): Tr N=5.1659  μ_S=(+0.5749, +1.0589, -4.5118)  μ_L=(-0.0000, +0.0000, +0.0005)  μ=(+0.5749, +1.0589, -4.5112)
  shell 2 (Mn): Tr N=5.1614  μ_S=(+0.5708, +1.0513, -4.4796)  μ_L=(-0.0000, +0.0003, +0.0012)  μ=(+0.5708, +1.0516, -4.4784)
  shell 3 (Mn): Tr N=5.1630  μ_S=(+0.5713, +1.0522, -4.4838)  μ_L=(-0.0000, +0.0003, +0.0008)  μ=(+0.5713, +1.0525, -4.4830)



Starting structure, polymorph S1686, from a relaxation in r²SCAN+rVV10 that didn't meet its tolerances
atoms  volume (Å³ an atom)
18     19.530

Our DFT code, linear response in r²SCAN+U, polymorph S1686, in a first state, with U in = Mn 4.0 eV, cell repeated 2×2×1
Crystal: 72 atoms, lattice volume = 1406.141 Å³
Mn (atom 8 and its equivalents): n₀ = 5.2196, χ₀ = -0.1523 eV⁻¹, χ = -0.0825 eV⁻¹, U = 5.547 eV
Mn (atom 9 and its equivalents): n₀ = 5.2196, χ₀ = -0.1506 eV⁻¹, χ = -0.0824 eV⁻¹, U = 5.492 eV

Our DFT code, linear response in r²SCAN+U, polymorph S1686, in the lowest state of the search below, with U in = Mn 5.52 eV, cell repeated 2×2×1
Crystal: 72 atoms, lattice volume = 1406.141 Å³
Mn (atom 8 and its equivalents): n₀ = 5.1947, χ₀ = -0.1174 eV⁻¹, χ = -0.0708 eV⁻¹, U = 5.610 eV
Mn (atom 9 and its equivalents): n₀ = 5.1943, χ₀ = -0.1163 eV⁻¹, χ = -0.0707 eV⁻¹, U = 5.535 eV



Occupation-matrix control in r²SCAN+U, polymorph S1686, Mn with 5 electrons: 5 of 5 starts converged (the shell has 1 high-spin filling), and the lowest 5 are listed
start                        above lowest (eV an ion)  gap (eV)  moments (μB)
↑ z2 xz yz x2-y2 xy, ↓ none  0.0000                    0.00      N |m| 0.00 to 0.24 Mn +3.85,+3.86
↑ z2 yz x2-y2 xy, ↓ z2       0.0000                    0.00      N |m| 0.00 to 0.24 Mn +3.85,+3.86
↑ z2 yz x2-y2 xy, ↓ x2-y2    0.0000                    0.00      N |m| 0.00 to 0.24 Mn +3.85,+3.86
↑ z2 x2-y2 xy, ↓ z2 x2-y2    2.2173                    0.00      Mn +0.98,+1.02
↑ z2 yz x2-y2, ↓ z2 x2-y2    2.2384                    0.00      N |m| 0.00 to 0.11 Mn +0.93,+1.03 Sn |m| 0.00 to 0.10

Our DFT code, U-ramping in r²SCAN+U, polymorph S1686 (some columns)
ramp step   1: up U = 0.0000 eV  F+E_penalty+E_count = -58456.96639129 eV  (n_scf = 29, accepted)
ramp step   2: up U = 0.2500 eV  F+E_penalty+E_count = -58456.76006624 eV  (n_scf = 12, accepted)
ramp step   3: up U = 0.5000 eV  F+E_penalty+E_count = -58456.56023442 eV  (n_scf = 12, accepted)
ramp step   4: up U = 1.0000 eV  F+E_penalty+E_count = -58456.17821364 eV  (n_scf = 13, accepted)
ramp step   5: up U = 1.5000 eV  F+E_penalty+E_count = -58455.81796372 eV  (n_scf = 13, accepted)
ramp step   6: up U = 2.2500 eV  F+E_penalty+E_count = -58455.31460850 eV  (n_scf = 13, accepted)
ramp step   7: up U = 3.0000 eV  F+E_penalty+E_count = -58454.85130201 eV  (n_scf = 13, accepted)
ramp step   8: up U = 3.7500 eV  F+E_penalty+E_count = -58454.42393830 eV  (n_scf = 13, accepted)
ramp step   9: up U = 4.5000 eV  F+E_penalty+E_count = -58454.02916601 eV  (n_scf = 13, accepted)
ramp step  10: up U = 5.2500 eV  F+E_penalty+E_count = -58453.66429028 eV  (n_scf = 13, accepted)
ramp step  11: up U = 5.5200 eV  F+E_penalty+E_count = -58453.53980577 eV  (n_scf = 11, accepted)

The routes to the ground state at that U, polymorph S1686. Each is named for its start, which the run is free to leave. The fillings tried have the nominal charge's count of electrons, or one within an electron of it. Where none of them beat the state that the search began with, an element's lowest filling is that state's
route                          E (eV)        gap (eV)  moments (μB)
lowest of all                  -58453.53723  0.0       N +0.00,+0.00,-0.24,+0.00,+0.00,-0.22 Mn +3.85,+3.86
each element's lowest filling  -58453.53722  0.0       N +0.00,+0.00,-0.24,+0.00,+0.00,-0.22 Mn +3.85,+3.86
Our code's search              -58453.53723  0.0       N +0.00,+0.00,-0.24,+0.00,+0.00,-0.22 Mn +3.85,+3.86
U-ramping                      -58453.53723  0.0       N +0.00,+0.00,-0.24,+0.00,+0.00,-0.22 Mn +3.85,+3.86

The state that goes on, after relaxation of the cell and atoms in r²SCAN+U+D4, polymorph S1686
state      atoms  volume (Å³ an atom)  space group  E (eV)        gap (eV)  moments (μB)
filling 1  18     21.05                P1           -58455.71929  0.0       N +0.00,+0.00,-0.14,+0.00,+0.00,-0.14 Mn +4.06,+4.05

The primitive cell to which the supercells and wavevectors below refer, and its spins, polymorph S1686
a =   3.2903  -0.0069   0.0165  (Å; length 3.290)
b =  -0.0050   5.9410   0.0097  (Å; length 5.941)
c =   0.1751   2.2565  19.3877  (Å; length 19.519)
element  fractional position   moment (μB)
Mn       0.3001 0.4159 0.4986  +4.06
Mn       0.7941 0.9225 0.4988  +4.05

Collinear spin orders in r²SCAN+U, polymorph S1686: the lowest 14 of 53, each against parallel spins in its own supercell (rows of the matrix on the primitive cell)
supercell    spins     above parallel (meV a primitive cell)  gap (eV)
101/011/002  uddu      -1.203                                 0.00
102/012/004  uuuduudu  -0.642                                 0.00
102/012/004  uuuuuudd  1.300                                  0.00
101/011/002  uudd      2.549                                  0.00
100/011/003  uuduud    7.401                                  0.00
101/012/003  uuuddu    7.878                                  0.00
101/011/003  uuuudd    9.542                                  0.00
100/011/003  uuuudd    11.624                                 0.00
101/011/003  uuuddu    18.523                                 0.00
101/012/003  uuuudd    18.593                                 0.00
100/011/003  uuuddu    21.768                                 0.00
100/012/004  uuuuuudd  24.486                                 0.00
101/012/003  uududd    29.458                                 0.00
101/011/003  ududdu    31.657                                 0.00

The order that is called the lowest from here on, polymorph S1686
uddu in 101/011/002

Heisenberg fit, E = −Σ J s·s′ over pairs of unit spins within 13.5 Å, polymorph S1686: 53 orders, rms energy 51.533 meV, rms miss of an order that is left out 19.903 meV
pair   distance (Å)  pairs a cell  J (meV)         error (meV)
Mn–Mn  3.29–3.29     2             -0.414          2.097
Mn–Mn  3.36–3.37     2             2.554           2.566
Mn–Mn  3.42–3.44     2             9.195           2.590
Mn–Mn  5.73–5.76     3             1.613           1.695
Mn–Mn  5.81–5.81     1             0.255           2.992
Mn–Mn  5.94–5.94     2             -2.254          1.731
Mn–Mn  6.58–6.58     2             3.888           1.296
Mn–Mn  6.78–6.80     4             3.560           1.050
Mn–Mn  8.72–8.74     3             not determined
Mn–Mn  8.79–8.79     1             not determined
Mn–Mn  8.85–8.88     4             not determined
Mn–Mn  9.02–9.02     2             not determined
Mn–Mn  9.09–9.11     2             not determined
Mn–Mn  9.87–9.87     2             not determined
Mn–Mn  10.15–10.16   2             not determined
Mn–Mn  10.20–10.24   2             not determined
Mn–Mn  11.51–11.54   4             not determined
Mn–Mn  11.87–11.89   5             not determined
Mn–Mn  11.93–11.93   1             not determined
Mn–Mn  12.09–12.13   3             not determined
Mn–Mn  12.19–12.19   1             not determined
Mn–Mn  12.32–12.34   4             not determined
Mn–Mn  13.16–13.16   2             not determined

Our DFT code, HSE06, polymorph S1686, the lowest order, run in supercell 101/011/002
Crystal: 36 atoms, lattice volume = 757.801 Å³
Magnetization: 0.4445 μB (174.2223 up, 173.7777 down)
Absolute magnetization: 19.3380 μB (∫|ρ↑−ρ↓|, with the PAW one-centre terms)
E sigma→0 (E₀):  -116711.694969 eV

Our DFT code, HSE06, polymorph S1686, a rival (uu in 100/010/001), run in supercell 101/011/002
Crystal: 36 atoms, lattice volume = 757.801 Å³
Magnetization: 18.6664 μB (183.3332 up, 164.6668 down)
Absolute magnetization: 19.9284 μB (∫|ρ↑−ρ↓|, with the PAW one-centre terms)
E sigma→0 (E₀):  -116711.373901 eV

That rival above the lowest order, polymorph S1686. It is the closest among the orders that fit one supercell with the lowest, kept their moments before the hybrid and differ from it in the fitted pairs' alignments. The hybrid's difference is rounded to a hundredth of a meV
functional  meV a primitive cell
r²SCAN+U    1.203
HSE06       160.530
other orders that lie below that rival in r²SCAN+U and weren't run in HSE06: 1, the nearest within 0.561 meV of the lowest
a hybrid run here has next to no gap, so its net moment needn't follow its count of spins, and the difference can include a change of band filling

Classical Monte Carlo on the fitted couplings, without anisotropy, polymorph S1686. Those that aren't determined keep the damped fit's own values. The order parameter m is the root of the spins' share in their strongest wavevector, and the other columns are the largest cell's. χ is from the net moment's mean square with nothing subtracted, so in a cell with a net moment it grows with the cell
T (K)  m, 384 spins  m, 1440 spins  m, 2912 spins  C (k_B a spin)  χ (μB/T a spin)  net moment / saturation  wavevector
5.82   0.954         0.781          0.786          0.78            124              0.257                    0 0 0.5
7.73   0.841         0.806          0.702          0.96            157              0.335                    0 0 0.25
10     0.843         0.714          0.871          0.96            158              0.381                    0 0 0.25
12.7   0.788         0.842          0.715          0.95            207              0.492                    0 0 0.25
16.8   0.834         0.841          0.627          1.06            150              0.482                    0 0 0.25
20.8   0.816         0.707          0.831          0.95            21.1             0.191                    0 0 0.25
27.6   0.834         0.731          0.678          1.08            31.9             0.282                    0 0 0.25
36.6   0.842         0.739          0.641          1.21            60.1             0.450                    0 0 0.25
48.6   0.743         0.668          0.651          1.31            17.1             0.263                    0 0 0.25
60.1   0.726         0.634          0.580          1.15            31.9             0.418                    0 0 0.25
77     0.667         0.587          0.589          1.06            12.3             0.279                    0 0 0.25
98.7   0.575         0.502          0.460          1.54            10.8             0.299                    0 0 0.5
131    0.356         0.272          0.220          1.80            1.57             0.129                    0 0 0.25
162    0.210         0.134          0.103          0.59            0.227            0.054                    0 0 0.25
215    0.173         0.102          0.076          0.22            0.0579           0.031                    0 0.071 0
285    0.164         0.093          0.068          0.11            0.0295           0.026                    0 0.071 0

Peaks in that Monte Carlo, polymorph S1686
spins  peak of m's variance (K)  maximum of smoothed C (K)  its height (k_B a spin)
384    33.35                     114                        1.76
1440   19.04                     122                        1.99
2912   18.19                     122                        2.01
peak of m's variance for 8 sets of couplings drawn from the fit's errors, each cooled through half as many temperatures, 384 spins (K): 20.69, 26.63, 8.3, 26.56, 8.64, 20.12, 24.94, 13.25
their standard deviation (K): 7.64
m at the lowest temperature (2 K), from the smallest cell to the largest: 0.922, 0.839, 0.742
the largest cell's strongest wavevector at the 24 temperatures below the peak: 0 0 0.25 at 17; 0 0 0.5 at 5; 0 0 0 at 2
its highest m there: 0.871
changes of that wavevector where m > 0.7: 4.71–5.0 K, [0.0, 0.0, 0.25] to [0.0, 0.0, 0.5]; 5.82–6.71 K, [0.0, 0.0, 0.5] to [0.0, 0.0, 0.25]; 12.68–14.61 K, [0.0, 0.0, 0.25] to [0.0, 0.0, 0.0]; 14.61–18.06 K, [0.0, 0.0, 0.0] to [0.0, 0.0, 0.5]
m stays large well above the peak of its variance, so that peak may lie below the temperature at which the order is lost

The lowest order after its own relaxation in r²SCAN+U+D4, polymorph S1686. A supercell has its own k-mesh, so this energy doesn't compare with the primitive cell's
state         atoms  volume (Å³ an atom)  space group  E (eV)         gap (eV)  moments (μB)
lowest order  36     20.705               P1           -116911.50602  0.0       N |m| 0.00 to 0.13 Mn +3.97,-3.97,-3.96,+3.98


Our DFT code, the lowest of the runs with spin–orbit coupling, polymorph S1686. Fully relativistic potentials give this energy a zero of its own.
Magnetization: |M| = 0.0894 μB,  M = (-0.0195, +0.0363, +0.0793) μB
E sigma→0 (E₀):  -116740.117795 eV
--- Hubbard shell moments (per corrected site; Tr N in electrons; μ in μ_B) ---
  shell 0 (Mn): Tr N=5.2021  μ_S=(-0.7964, +1.1593, +4.3596)  μ_L=(+0.0003, +0.0001, -0.0000)  μ=(-0.7960, +1.1594, +4.3595)
  shell 1 (Mn): Tr N=5.2016  μ_S=(+0.8001, -1.1667, -4.3867)  μ_L=(-0.0001, -0.0003, -0.0004)  μ=(+0.8000, -1.1670, -4.3871)
  shell 2 (Mn): Tr N=5.2017  μ_S=(+0.7958, -1.1588, -4.3579)  μ_L=(-0.0005, +0.0002, +0.0001)  μ=(+0.7953, -1.1585, -4.3578)
  shell 3 (Mn): Tr N=5.2016  μ_S=(-0.8008, +1.1675, +4.3892)  μ_L=(-0.0000, +0.0001, +0.0006)  μ=(-0.8008, +1.1676, +4.3898)



On the structure relaxed in HSE06+D4, polymorph S1686 (36 atoms, P1, 19.798 Å³ an atom). The gaps are between the points of a coarse k-mesh, and so are upper limits
method and order          E (eV)         gap (eV)  net moment (μB)  moments (μB)
HSE06+D4, lowest order    -116721.03342  0.0       0.0              N |m| 0.00 to 0.11 Mn +3.60,-3.59,-3.60,+3.59
HSE06+D4, parallel spins  -116720.34035  0.0       18.0             Mn +3.69,+3.67,+3.68,+3.67

The lowest order's own cell after that relaxation, and its moments over 0.3 μB, polymorph S1686
a =   6.6358   0.0267   0.0069  (Å; length 6.636)
b =  -3.3512  -5.6455   0.0409  (Å; length 6.565)
c =  -0.0978   3.6755 -19.1000  (Å; length 19.451)
element  fractional position   moment (μB)
Mn       0.6896 0.0840 0.5134  +3.60
Mn       0.6860 0.5807 0.5141  -3.59
Mn       0.1898 0.0840 0.5134  -3.60
Mn       0.1859 0.5806 0.5141  +3.59
